# Powder patterns and thermal motion: CsRbZn3AuH9, polymorph S36

DFT here is VASP in r²SCAN+rVV10.

The nominal charges in CsRbZn3AuH9 are Cs +1, Rb +1, Zn +2, Au +1 and H -1.

Conventional cell of polymorph S36 at 300 K, from DFT's static cell and the learned potential's expansion by zero-point and thermal motion together
| Space group | a (Å) | b | c | α (°) | β | γ |
| --- | --- | --- | --- | --- | --- | --- |
| P1 | 10.218 | 10.283 | 10.933 | 95.3 | 108.4 | 107.8 |

Its highest X-ray peaks from 2θ = 3.1° to 70°, simulated for a wavelength of 1.5406 Å and lines 0.12° wide, each given by the reflection that adds the most at its top
| h k l | d (Å) | 2θ (°) | Peak's height (highest = 100) |
| --- | --- | --- | --- |
| 1 0 0 | 9.064 | 9.75 | 100 |
| −1 1 1 | 6.892 | 12.83 | 52 |
| 0 1 1 | 6.329 | 13.98 | 13 |
| 0 2 −2 | 3.915 | 22.69 | 21 |
| −1 2 2 | 3.539 | 25.15 | 24 |
| −3 2 2 | 2.976 | 30.00 | 30 |

Mean square displacements in S36 at 300 K, in the learned potential (Å²)
| H | Zn | Rb | Cs | Au |
| --- | --- | --- | --- | --- |
| 0.0994 | 0.0224 | 0.0319 | 0.0356 | 0.0170 |

Limits and warnings
Texture, absorption, anomalous scattering and diffuse scattering are left out.
The peaks' angles have no error bar, since the learned potential's relaxed structure is too far from DFT's for their lines to be compared.
For these phonons DFT's structure of S36 was relaxed afresh in the learned potential, which changed it by 0.4% in volume and up to 0.46 Å in an atom's place. Only the thermal motion and expansion come from the result, which can differ from the search's structure too.
In S36 80% of the rms force at 100 K isn't harmonic, so its values at that temperature and above are rough.
No separate long-range electric term is added to the phonons, so the splitting of longitudinal from transverse optical modes is missing at Γ and rough near it.
Ordinary hydrogen gives neutrons a large incoherent background, and the deuteride's strengths would differ.
